# A pull to the peak of the stress for F1-1: KRbAgSn3F9

Its self-consistent runs, the preliminary ones and those for corrections included. Energies and band edges depend on the cutoff and k-points, and different programs and functionals share no zero. A gap that is reported also takes in k-points off these meshes
| Program | Functional | Cutoff (eV) | Cell | Å³/atom | k-points | Energy (eV) | Band edges on its mesh (eV) | Pressure (GPa) | Largest force (eV/Å) |
| --- | --- | --- | --- | --- | --- | --- | --- | --- | --- |
| Our DFT code | r2scan+rvv10 | 500 | Rb2K2Ag2Sn6F18 | 18.201 | 10 | −75652.83923 | 4.6837 7.3559 | −0.005 | 0.0040 |
| Our DFT code | r2scan+rvv10 | 500 | Rb2K2Ag2Sn6F18 | 18.201 | 38 | −75652.84052 | 4.7331 7.3556 | −0.006 | 0.0040 |
| Our DFT code | r2scan+rvv10 | 500 | Rb2K2Ag2Sn6F18 | 18.280 | 20 | −75652.83027 | 4.6392 7.3131 | −0.214 | 0.0011 |
| Our DFT code | r2scan+rvv10 | 500 | Rb2K2Ag2Sn6F18 | 18.464 | 20 | −75652.81908 | 4.5382 7.1829 | −0.502 | 0.0012 |
| Our DFT code | r2scan+rvv10 | 500 | Rb2K2Ag2Sn6F18 | 18.464 | 20 | −75652.82416 | 4.5399 7.2282 | −0.487 | 0.0011 |
| Our DFT code | r2scan+rvv10 | 500 | Rb2K2Ag2Sn6F18 | 18.279 | 20 | −75652.82524 | 4.6416 7.2959 | −0.204 | 0.0005 |
| Our DFT code | r2scan+rvv10 | 500 | Rb2K2Ag2Sn6F18 | 18.279 | 20 | −75652.82826 | 4.6409 7.3134 | −0.212 | 0.0021 |
| Our DFT code | r2scan+rvv10 | 500 | Rb2K2Ag2Sn6F18 | 18.279 | 20 | −75652.82212 | 4.6431 7.3132 | −0.205 | 0.0005 |
| Our DFT code | r2scan+rvv10 | 500 | Rb2K2Ag2Sn6F18 | 18.262 | 20 | −75652.83155 | 4.6496 7.3401 | −0.178 | 0.0011 |
| Our DFT code | r2scan+rvv10 | 500 | Rb2K2Ag2Sn6F18 | 18.430 | 20 | −75652.70420 | 4.4678 7.2279 | −0.727 | 0.0011 |
| Our DFT code | r2scan+rvv10 | 500 | Rb2K2Ag2Sn6F18 | 18.346 | 20 | −75652.70780 | 4.5195 7.2627 | −0.578 | 0.0016 |
| Our DFT code | r2scan+rvv10 | 500 | Rb2K2Ag2Sn6F18 | 18.341 | 20 | −75652.70783 | 4.5220 7.2646 | −0.569 | 0.0011 |
| Our DFT code | r2scan+rvv10 | 500 | Rb2K2Ag2Sn6F18 | 18.412 | 20 | −75652.54993 | 4.2321 7.5829 | −0.490 | 0.0003 |
| Our DFT code | r2scan+rvv10 | 500 | Rb2K2Ag2Sn6F18 | 18.334 | 20 | −75652.57844 | 4.3095 7.6289 | −0.277 | 0.0017 |
| Our DFT code | r2scan+rvv10 | 500 | Rb2K2Ag2Sn6F18 | 18.371 | 20 | −75652.58181 | 4.2954 7.6119 | −0.281 | 0.0009 |
| Our DFT code | r2scan+rvv10 | 500 | Rb2K2Ag2Sn6F18 | 18.387 | 20 | −75652.58203 | 4.2856 7.6027 | −0.313 | 0.0011 |
| Our DFT code | r2scan+rvv10 | 500 | Rb2K2Ag2Sn6F18 | 18.305 | 20 | −75652.78371 | 4.5755 7.3209 | −0.380 | 0.0018 |
| Our DFT code | r2scan+rvv10 | 500 | Rb2K2Ag2Sn6F18 | 18.338 | 20 | −75652.78403 | 4.5563 7.3047 | −0.433 | 0.0013 |
| Our DFT code | r2scan+rvv10 | 500 | Rb2K2Ag2Sn6F18 | 18.382 | 20 | −75652.62919 | 4.2960 7.5565 | −0.548 | 0.0013 |
| Our DFT code | r2scan+rvv10 | 500 | Rb2K2Ag2Sn6F18 | 18.282 | 20 | −75652.63725 | 4.3444 7.6155 | −0.332 | 0.0010 |
| Our DFT code | r2scan+rvv10 | 500 | Rb2K2Ag2Sn6F18 | 18.301 | 20 | −75652.63967 | 4.3448 7.6144 | −0.308 | 0.0011 |
| Our DFT code | r2scan+rvv10 | 500 | Rb2K2Ag2Sn6F18 | 18.326 | 20 | −75652.63978 | 4.3454 7.6020 | −0.296 | 0.0011 |
| Our DFT code | r2scan+rvv10 | 500 | Rb2K2Ag2Sn6F18 | 18.321 | 20 | −75652.64041 | 4.3414 7.6051 | −0.314 | 0.0010 |
| Our DFT code | r2scan+rvv10 | 500 | Rb2K2Ag2Sn6F18 | 18.320 | 20 | −75652.64043 | 4.3430 7.6049 | −0.309 | 0.0014 |
| Our DFT code | r2scan+rvv10 | 500 | Rb2K2Ag2Sn6F18 | 18.340 | 20 | −75652.74820 | 4.5393 7.2865 | −0.506 | 0.0005 |
| Our DFT code | r2scan+rvv10 | 500 | Rb2K2Ag2Sn6F18 | 18.341 | 20 | −75652.66904 | 4.3639 7.5657 | −0.492 | 0.0004 |
| Our DFT code | r2scan+rvv10 | 500 | Rb2K2Ag2Sn6F18 | 18.271 | 20 | −75652.67353 | 4.3909 7.5995 | −0.349 | 0.0009 |
| Our DFT code | r2scan+rvv10 | 500 | Rb2K2Ag2Sn6F18 | 18.285 | 20 | −75652.67393 | 4.3803 7.5885 | −0.360 | 0.0008 |
| Our DFT code | r2scan+rvv10 | 500 | Rb2K2Ag2Sn6F18 | 18.291 | 20 | −75652.67394 | 4.3773 7.5851 | −0.365 | 0.0009 |
